# A search for the first reaction for F1-1: Er3Bi8Sb

Its self-consistent runs, the preliminary ones and those for corrections included. Energies and band edges depend on the cutoff and k-points, and different programs and functionals share no zero
| Program | Functional | Cutoff (eV) | Cell | Å³/atom | k-points | Energy (eV) | Pressure (GPa) | Largest force (eV/Å) |
| --- | --- | --- | --- | --- | --- | --- | --- | --- |
| VASP | r2scan+rvv10 (spin, 4f in the core) | 500 | Bi2Er3Sb1 | 29.958 | 7 | −249.05694 |  | 0.0378 |
| VASP | r2scan+rvv10 (4f in the core) | 600 | Bi2Er3Sb1 | 29.609 | 10 | −248.98572 | −0.036 | 0.0053 |
| VASP | r2scan+rvv10 (spin, 4f in the core) | 500 | Bi2Er3Sb1 | 29.609 | 19 | −248.99784 |  | 0.0073 |
| VASP | r2scan+rvv10 (4f in the core) | 500 | Bi2Er3Sb1 | 29.609 | 19 | −248.99785 |  | 0.0073 |
| VASP | r2scan+rvv10 (4f in the core) | 600 | Bi2Er3Sb1 | 29.609 | 31 | −248.99803 | −0.026 | 0.0020 |
| VASP | r2scan+rvv10 (spin, 4f in the core) | 500 | Er1Bi1 | 30.488 | 8 | −93.61970 |  | 0.0000 |
| VASP | r2scan+rvv10 (4f in the core) | 600 | Er1Bi1 | 30.141 | 20 | −93.66383 | −0.021 | 0.0000 |
| VASP | r2scan+rvv10 (spin, 4f in the core) | 500 | Er1Bi1 | 30.141 | 35 | −93.65984 |  | 0.0000 |
| VASP | r2scan+rvv10 (4f in the core) | 500 | Er1Bi1 | 30.141 | 35 | −93.65984 |  | 0.0000 |
| VASP | r2scan+rvv10 (4f in the core) | 600 | Er1Bi1 | 30.141 | 72 | −93.66587 | −0.040 | 0.0000 |
| VASP | r2scan+rvv10 (spin, 4f in the core) | 500 | Er5Sb4Bi1 | 29.444 | 5 | −340.25155 |  | 0.0893 |
| VASP | r2scan+rvv10 (4f in the core) | 600 | Er5Sb4Bi1 | 28.896 | 5 | −340.28909 | 0.014 | 0.0176 |
| VASP | r2scan+rvv10 (spin, 4f in the core) | 500 | Er5Sb4Bi1 | 28.896 | 14 | −340.37995 |  | 0.0302 |
| VASP | r2scan+rvv10 (4f in the core) | 500 | Er5Sb4Bi1 | 28.896 | 14 | −340.37995 |  | 0.0311 |
| VASP | r2scan+rvv10 (4f in the core) | 600 | Er5Sb4Bi1 | 28.896 | 24 | −340.35257 | −0.043 | 0.0106 |
| VASP | r2scan+rvv10 (spin, 4f in the core) | 500 | Bi1Er3Sb2 | 29.564 | 7 | −217.06347 |  | 0.0416 |
| VASP | r2scan+rvv10 (4f in the core) | 600 | Bi1Er3Sb2 | 29.068 | 10 | −216.99474 | 0.002 | 0.0042 |
| VASP | r2scan+rvv10 (spin, 4f in the core) | 500 | Bi1Er3Sb2 | 29.068 | 19 | −217.00798 |  | 0.0073 |
| VASP | r2scan+rvv10 (4f in the core) | 500 | Bi1Er3Sb2 | 29.068 | 19 | −217.00798 |  | 0.0074 |
| VASP | r2scan+rvv10 (4f in the core) | 600 | Bi1Er3Sb2 | 29.068 | 31 | −217.00690 | 0.011 | 0.0025 |
| VASP | r2scan+rvv10 (spin, 4f in the core) | 500 | Sb5Bi1Er6 | 29.317 | 9 | −402.10386 |  | 0.0382 |
| VASP | r2scan+rvv10 (4f in the core) | 600 | Sb5Bi1Er6 | 28.767 | 10 | −402.07844 | 0.006 | 0.0062 |
| VASP | r2scan+rvv10 (spin, 4f in the core) | 500 | Sb5Bi1Er6 | 28.767 | 30 | −402.00353 |  | 0.0051 |
| VASP | r2scan+rvv10 (4f in the core) | 500 | Sb5Bi1Er6 | 28.767 | 30 | −402.00353 |  | 0.0047 |
| VASP | r2scan+rvv10 (4f in the core) | 600 | Sb5Bi1Er6 | 28.767 | 46 | −402.02012 | 0.119 | 0.0071 |
| VASP | r2scan+rvv10 (spin) | 500 | Mg4O8 | 9.434 | 8 | −85.56784 |  | 0.1088 |
| VASP | r2scan+rvv10 | 600 | Mg4O8 | 9.289 | 6 | −85.58660 | 0.085 | 0.0065 |
| VASP | r2scan+rvv10 | 600 | Mg4O8 | 9.289 | 22 | −85.58614 | 0.089 | 0.0067 |
| VASP | r2scan+rvv10 (spin) | 500 | Mg1O1 | 9.263 | 16 | −15.89598 |  | 0.0000 |
| VASP | r2scan+rvv10 | 600 | Mg1O1 | 9.173 | 16 | −15.89379 | 0.041 | 0.0000 |
| VASP | r2scan+rvv10 | 600 | Mg1O1 | 9.173 | 47 | −15.89402 | 0.042 | 0.0000 |
| VASP | r2scan+rvv10 (spin) | 500 | Mg12O12 | 9.341 | 7 | −189.66485 |  | 0.0317 |
| VASP | r2scan+rvv10 | 600 | Mg12O12 | 9.227 | 6 | −189.64492 | 0.024 | 0.0032 |
| VASP | r2scan+rvv10 | 600 | Mg12O12 | 9.227 | 14 | −189.64770 | 0.016 | 0.0028 |
| VASP | r2scan+rvv10 (spin) | 500 | Mg8O8 | 9.372 | 8 | −126.07959 |  | 0.0653 |
| VASP | r2scan+rvv10 | 600 | Mg8O8 | 9.251 | 8 | −126.07333 | 0.035 | 0.0068 |
| VASP | r2scan+rvv10 | 600 | Mg8O8 | 9.251 | 21 | −126.07379 | 0.041 | 0.0067 |
| VASP | r2scan+rvv10 (spin) | 500 | Mg3Bi2 | 27.927 | 7 | −129.30127 |  | 0.0918 |
| VASP | r2scan+rvv10 | 600 | Mg3Bi2 | 27.442 | 7 | −129.31789 | 0.016 | 0.0024 |
| VASP | r2scan+rvv10 | 600 | Mg3Bi2 | 27.442 | 28 | −129.37203 | 0.056 | 0.0083 |
| VASP | r2scan+rvv10 (spin, 4f in the core) | 500 | Er2Bi1O2 | 19.356 | 12 | −151.90782 |  | 0.1244 |
| VASP | r2scan+rvv10 (spin, 4f in the core) | 600 | Er2Bi1O2 | 19.239 | 14 | −151.84785 | −0.008 | 0.0101 |
| VASP | r2scan+rvv10 (4f in the core) | 500 | Er2Bi1O2 | 19.239 | 30 | −151.89597 |  | 0.0044 |
| VASP | r2scan+rvv10 (spin, 4f in the core) | 500 | Er2Bi1O2 | 19.239 | 30 | −151.89597 |  | 0.0053 |
| VASP | r2scan+rvv10 (spin, 4f in the core) | 500 | Er2Bi1O2 | 19.239 | 30 | −151.89597 |  | 0.0066 |
| VASP | r2scan+rvv10 (spin, 4f in the core) | 600 | Er2Bi1O2 | 19.239 | 60 | −151.91585 | −0.133 | 0.0037 |
| VASP | r2scan+rvv10 (spin, 4f in the core) | 600 | Er2Bi1O2 | 19.239 | 60 | −151.91585 | −0.152 | 0.0033 |
